# Thermal expansion and heat capacity: Sc3Si2As3F32, polymorph S6

The nominal charges in Sc3Si2As3F32 are Sc +3, Si +4, As +5 and F -1.

The phonons here are calculated in the learned interatomic potential that was used for the structure search.

## Polymorph S6

The structure (P1, 40 atoms) was taken from DFT and relaxed again in the learned potential, since phonons need a structure at rest in the forces that are used. Its volume went from 14.520 to 14.793 Å³ per atom, a change of 1.9%, and the furthest that an atom moved within the cell was 0.110 Å. The conventional cell is then a = 7.387, b = 7.531 and c = 11.453 Å, with α = 74.6°, β = 78.7° and γ = 76.8°.

The force constants come from moving each of the 40 atoms of the primitive cell by ±0.02 Å along three axes, in a supercell of 2720 atoms whose shortest repeat is 36.5 Å. On a mesh of 8×8×6 wave vectors, which avoids Γ, the frequencies reach 32.25 THz and average 10.80 THz. As interpolated, the lowest is imaginary, at 0.36i THz, and the 0.04% of the modes that are imaginary or under 0.1 THz are left out of every sum.

The softest interpolated modes were calculated again in supercells that hold their wave vectors, which are given in the conventional cell's reciprocal axes.

| q | Atoms in the supercell | Lowest mode as interpolated (THz) | Calculated directly (THz) |
| --- | --- | --- | --- |
| (−1/6, −1/12, −1/12) | 480 | 0.41i | 0.30 |
| (1/8, 1/8, 0) | 320 | 0.39i | 0.26 |

The harmonic modes give the following.

| T (K) | Heat capacity at a fixed cell (J/(K mol of atoms)) | Vibrational entropy (J/(K mol of atoms)) |
| --- | --- | --- |
| 50 | 4.90 | 3.86 |
| 100 | 9.08 | 8.56 |
| 150 | 12.69 | 12.95 |
| 200 | 15.42 | 16.99 |
| 250 | 17.43 | 20.66 |
| 300 | 18.93 | 23.98 |
| 350 | 20.06 | 26.99 |
| 400 | 20.92 | 29.72 |
| 450 | 21.59 | 32.23 |
| 500 | 22.11 | 34.53 |
| 600 | 22.86 | 38.63 |
| 700 | 23.35 | 42.20 |
| 800 | 23.69 | 45.34 |
| 900 | 23.94 | 48.14 |
| 1000 | 24.12 | 50.68 |

As a test, six supercells were drawn from the harmonic phonons' own distribution of displacements, with zero-point motion. This is the rms force that the harmonic constants miss in them, as a share of the whole, at the first of 100, 300 and 600 K where it passes 40%. The test's supercell is smaller than the phonons', and has harmonic constants of its own. A large share need not shift an element's mean frequency much.

| T (K) | All atoms of S6 | F | Si | Sc | As |
| --- | --- | --- | --- | --- | --- |
| 100 | 43% | 50% | 40% | 22% | 20% |

Polymorph S6's thermal expansion couldn't be calculated. To first order, warming to 300 K would strain it by 1.3% in the mean and 5.0% along one direction, and that theory is used only up to 1.7% and 3%. On the 8×8×6 mesh that gives the expansion, which can miss softer modes between its points, its lowest interpolated branch reaches 0.36i THz, and so soft a branch can make the strains from warming far too large. With the force constants interpolated between the supercell's own wave vectors, S6 has imaginary modes down to 0.41i THz, which are left out of any sum that meets them. At q = (−1/6, −1/12, −1/12) in the conventional cell's reciprocal axes, interpolation gives 0.41i THz, and a supercell that holds that wave vector gives 0.30 THz. So that mode is an artefact of the interpolation. False softness tends to overstate the atoms' thermal motion, and makes other values that hang on the lowest modes less sure. In S6 43% of the rms force at 100 K isn't harmonic, so its values at that temperature and above are rough. No separate long-range electric term is added to the phonons, so the splitting of longitudinal from transverse optical modes is missing at Γ and rough near it. Values above room temperature assume that the phase survives.
